# Excerpts of the DFT runs: CsRbZn3AuH9

Calculated with VASP (r²SCAN+rVV10).

The nominal charges in CsRbZn3AuH9 are Cs +1, Rb +1, Zn +2, Au +1 and H -1.

VASP, the last line of OSZICAR for every state that had DFT:
polymorph S15, state S15, 60 atoms: 1 F= -.59939537E+03 E0= -.59939537E+03  d E =-.139340E-81
    E0 / atoms = -599.39537 / 60 = -9.98992 eV
polymorph S7, state S7, 60 atoms: 1 F= -.59934955E+03 E0= -.59934955E+03  d E =-.191586E-66
    E0 / atoms = -599.34955 / 60 = -9.98916 eV
polymorph F1, state F1-1, 60 atoms: 1 F= -.59934296E+03 E0= -.59934296E+03  d E =-.407257E-71
    E0 / atoms = -599.34296 / 60 = -9.98905 eV
polymorph S15, state S62, 30 atoms: 1 F= -.29966049E+03 E0= -.29966049E+03  d E =-.238058E-11
    E0 / atoms = -299.66049 / 30 = -9.98868 eV
polymorph S7, state S8, 60 atoms: 1 F= -.59932097E+03 E0= -.59932097E+03  d E =-.184997E-47
    E0 / atoms = -599.32097 / 60 = -9.98868 eV
polymorph S36, state S36, 60 atoms: 1 F= -.59931231E+03 E0= -.59931231E+03  d E =-.339287E-91
    E0 / atoms = -599.31231 / 60 = -9.98854 eV
polymorph S67, state S67, 60 atoms: 1 F= -.59930115E+03 E0= -.59930115E+03  d E =-.109491E-42
    E0 / atoms = -599.30115 / 60 = -9.98835 eV
polymorph F1, state F1-9, 60 atoms: 1 F= -.59929732E+03 E0= -.59929732E+03  d E =-.866152E-52
    E0 / atoms = -599.29732 / 60 = -9.98829 eV
polymorph S11, state S11, 60 atoms: 1 F= -.59929498E+03 E0= -.59929498E+03  d E =-.665773E-55
    E0 / atoms = -599.29498 / 60 = -9.98825 eV
polymorph S34, state S34, 30 atoms: 1 F= -.29964374E+03 E0= -.29964374E+03  d E =-.841141E-13
    E0 / atoms = -299.64374 / 30 = -9.98812 eV
polymorph S36, state S33, 30 atoms: 1 F= -.29964349E+03 E0= -.29964349E+03  d E =-.740928E-95
    E0 / atoms = -299.64349 / 30 = -9.98812 eV
polymorph S7, state S16, 60 atoms: 1 F= -.59928538E+03 E0= -.59928538E+03  d E =-.149720E-72
    E0 / atoms = -599.28538 / 60 = -9.98809 eV
polymorph S315, state S315, 15 atoms: 1 F= -.14981816E+03 E0= -.14981816E+03  d E =-.335699E-25
    E0 / atoms = -149.81816 / 15 = -9.98788 eV
polymorph S12, state S12, 60 atoms: 1 F= -.59924909E+03 E0= -.59924909E+03  d E =-.520337E-81
    E0 / atoms = -599.24909 / 60 = -9.98748 eV
polymorph S20, state S20, 60 atoms: 1 F= -.59923548E+03 E0= -.59923548E+03  d E =-.164207E-62
    E0 / atoms = -599.23548 / 60 = -9.98726 eV
polymorph S67, state S54, 60 atoms: 1 F= -.59923469E+03 E0= -.59923469E+03  d E =-.312458E-62
    E0 / atoms = -599.23469 / 60 = -9.98724 eV
polymorph S19, state S19, 60 atoms: 1 F= -.59922663E+03 E0= -.59922663E+03  d E =-.478135E-76
    E0 / atoms = -599.22663 / 60 = -9.98711 eV
polymorph F1, state F1-21, 60 atoms: 1 F= -.59921382E+03 E0= -.59921382E+03  d E =-.127297E-65
    E0 / atoms = -599.21382 / 60 = -9.98690 eV
polymorph S32, state S32, 60 atoms: 1 F= -.59921272E+03 E0= -.59921272E+03  d E =-.272915E-31
    E0 / atoms = -599.21272 / 60 = -9.98688 eV
polymorph S135, state S135, 30 atoms: 1 F= -.29959314E+03 E0= -.29959314E+03  d E =-.107827E-55
    E0 / atoms = -299.59314 / 30 = -9.98644 eV
polymorph S93, state S93, 30 atoms: 1 F= -.29958075E+03 E0= -.29958075E+03  d E =-.462144E-53
    E0 / atoms = -299.58075 / 30 = -9.98603 eV
polymorph S102, state S102, 30 atoms: 1 F= -.29957991E+03 E0= -.29957991E+03  d E =-.177228E-57
    E0 / atoms = -299.57991 / 30 = -9.98600 eV
polymorph S148, state S148, 30 atoms: 1 F= -.29957764E+03 E0= -.29957764E+03  d E =-.266788E-46
    E0 / atoms = -299.57764 / 30 = -9.98592 eV
polymorph F1, state F1-53, 60 atoms: 1 F= -.59913882E+03 E0= -.59913882E+03  d E =-.326033E-69
    E0 / atoms = -599.13882 / 60 = -9.98565 eV
polymorph S204, state S204, 30 atoms: 1 F= -.29949554E+03 E0= -.29949554E+03  d E =-.258828E-76
    E0 / atoms = -299.49554 / 30 = -9.98318 eV
polymorph S201, state S201, 60 atoms: 1 F= -.59891205E+03 E0= -.59891205E+03  d E =-.466679E-53
    E0 / atoms = -598.91205 / 60 = -9.98187 eV
polymorph S200, state S200, 60 atoms: 1 F= -.59889411E+03 E0= -.59889411E+03  d E =-.409286E-60
    E0 / atoms = -598.89411 / 60 = -9.98157 eV
polymorph S15, state S26, 60 atoms: 1 F= -.59888844E+03 E0= -.59888844E+03  d E =-.227157E-46
    E0 / atoms = -598.88844 / 60 = -9.98147 eV
polymorph S225, state S225, 30 atoms: 1 F= -.29940315E+03 E0= -.29940315E+03  d E =-.157270E-52
    E0 / atoms = -299.40315 / 30 = -9.98011 eV
polymorph S395, state S395, 30 atoms: 1 F= -.29932467E+03 E0= -.29932467E+03  d E =-.106120E-24
    E0 / atoms = -299.32467 / 30 = -9.97749 eV
polymorph S1478, state S1478, 15 atoms: 1 F= -.14953655E+03 E0= -.14953655E+03  d E =-.391119E-14
    E0 / atoms = -149.53655 / 15 = -9.96910 eV
polymorph F1, state F1-SQS, 60 atoms: 1 F= -.59602762E+03 E0= -.59602762E+03  d E =-.271740E-14
    E0 / atoms = -596.02762 / 60 = -9.93379 eV
The same for the competing phases that are in no reaction up to 1200 K:
Rb, 1 atom: 1 F= -.15864966E+02 E0= -.15863131E+02  d E =-.367033E-02
    E0 / atoms = -15.86313 / 1 = -15.86313 eV
Zn (a lone atom), 1 atom: 1 F= -.68214207E+01 E0= -.68214207E+01  d E =-.700924E-14
    E0 / atoms = -6.82142 / 1 = -6.82142 eV

VASP's OSZICAR for state S15:
       N       E                     dE             d eps       ncg     rms          rms(c)
DAV:   1    -0.601303278161E+03   -0.60130E+03   -0.15586E+01 11235   0.642E+01    0.511E+01
DAV:   2    -0.599377137097E+03    0.19261E+01   -0.56289E+00 11250   0.447E+01    0.330E+01
DAV:   3    -0.599543052109E+03   -0.16592E+00   -0.31191E+00 11865   0.242E+01    0.475E+00
DAV:   4    -0.599373834443E+03    0.16922E+00   -0.10429E+00 10845   0.249E+01    0.394E+00
DAV:   5    -0.599389914945E+03   -0.16081E-01   -0.24850E-01 12450   0.626E+00    0.130E+00
DAV:   6    -0.599393660606E+03   -0.37457E-02   -0.59221E-02 12555   0.175E+00    0.179E+00
DAV:   7    -0.599394870275E+03   -0.12097E-02   -0.16051E-02 13080   0.133E+00    0.804E-01
DAV:   8    -0.599395644228E+03   -0.77395E-03   -0.78111E-03 12495   0.215E+00    0.291E+00
DAV:   9    -0.599395459402E+03    0.18483E-03   -0.33408E-03 12765   0.679E-01    0.363E-01
DAV:  10    -0.599395334899E+03    0.12450E-03   -0.15240E-03 12945   0.946E-01    0.909E-01
DAV:  11    -0.599395387514E+03   -0.52615E-04   -0.70753E-04 13005   0.183E-01    0.753E-01
DAV:  12    -0.599395395141E+03   -0.76269E-05   -0.21663E-04 11235   0.160E-01    0.440E-01
DAV:  13    -0.599395374199E+03    0.20942E-04   -0.82392E-05  9000   0.164E-01    0.725E-02
DAV:  14    -0.599395373844E+03    0.35420E-06   -0.26073E-05  5595   0.614E-02
   1 F= -.59939537E+03 E0= -.59939537E+03  d E =-.139340E-81

VASP's OUTCAR for state S15, positions and forces, with the atoms in the order H H H H H H H H H H H H H H H H H H H H H H H H H H H H H H H H H H H H Zn Zn Zn Zn Zn Zn Zn Zn Zn Zn Zn Zn Rb Rb Rb Rb Cs Cs Cs Cs Au Au Au Au:
 POSITION                                       TOTAL-FORCE (eV/Angst)
 -----------------------------------------------------------------------------------
      3.65084      2.69212     11.82013         0.006295      0.006833     -0.003292
      4.62028      4.58906     13.68375         0.011077      0.030155     -0.014883
      3.81669     -0.32769     12.69109        -0.000012     -0.000030      0.001256
      4.24937      4.03309     14.02298        -0.019451     -0.028612      0.015128
      3.31065      2.19276     12.26705        -0.006360     -0.006414      0.003046
      3.84897      7.09121     12.25845        -0.000241     -0.000170     -0.000895
     -1.01710      6.19877     11.72641        -0.001312     -0.000469      0.000140
     -0.92835      3.57732     11.13910         0.001797      0.000852     -0.001213
      1.37387      6.99720     10.64566         0.000780     -0.000009     -0.001165
      1.64639      0.07541     13.85693         0.001757      0.000105     -0.000684
      1.59345      2.69748     14.43129        -0.000337     -0.001162     -0.000649
     -1.13739      7.09860     15.10889         0.002889     -0.000950      0.001050
     -0.49626      0.83115     10.38109        -0.002683     -0.001359      0.002133
      3.77042      4.92768     10.68384         0.001102      0.002150      0.001448
      1.47098      3.48323     10.01490         0.000425     -0.000867      0.000299
      1.14683      5.45047     15.18553         0.005405      0.004420     -0.000224
      3.99718      1.33889     14.78757         0.000817      0.001257     -0.000708
     -0.71323      2.87499     15.73113         0.000697      0.002328     -0.000644
      1.32645      2.63917      2.62233        -0.005775     -0.006773      0.005435
      2.36292      4.48666      4.52158         0.000472     -0.003798      0.001490
      1.46065      7.22639      4.69541         0.000290      0.000415      0.000162
      2.01017      3.99253      4.96411         0.000810      0.004002     -0.001754
      0.95533      2.08056      2.95991         0.006761      0.006626     -0.004476
      1.91981      6.88027      4.21181         0.000057      0.000071      0.000127
      3.74456      6.61557      2.66896        -0.001946      0.000157      0.001881
      3.78738      3.99135      2.08882         0.000575      0.000951      0.001039
      6.08061      7.47013      1.52645        -0.002099     -0.001239     -0.002091
     -0.21388      0.40921      5.18187         0.001161      0.000387     -0.001759
     -0.32309      3.03124      5.77941        -0.001088     -0.001112     -0.000624
      4.06593      7.27518      6.14109         0.000082     -0.000404     -0.002770
      4.16405      1.22484      1.33767        -0.002941     -0.002474      0.003291
      1.40210      5.38334      1.71865        -0.000658     -0.001108      0.000257
      6.10649      3.80081      0.82038        -0.000565     -0.001485     -0.000081
     -0.66140      5.78478      6.54325        -0.000379      0.003216     -0.000261
      2.04478      1.67211      6.26413         0.000084     -0.000003     -0.000708
      4.34812      3.15765      6.87225         0.000149      0.000698     -0.001418
     -0.19912      6.95501     10.40833         0.000626      0.001440     -0.000809
      5.34191      5.00779     10.62575         0.000607     -0.000686      0.001627
     -0.06974      3.40331      9.57642        -0.001321      0.001186     -0.001738
      0.45744      7.13052     15.25916         0.000447     -0.001661     -0.003099
      0.86291      2.89402     16.06101         0.004132     -0.004733      0.002929
      2.42725      1.27821     14.88669        -0.000037     -0.002914      0.003693
      4.50048      7.35698      1.29141         0.000423      0.002736     -0.000976
      2.97181      5.41179      1.64334        -0.002790      0.000464     -0.002549
      4.53543      3.80159      0.46447        -0.001967      0.001989     -0.000132
      5.60474      7.43768      6.51393         0.002750     -0.001484      0.001947
      5.88481      3.20598      7.33000         0.003754     -0.000072     -0.000363
      0.47201      1.61318      6.27124        -0.001036     -0.002466     -0.000222
     -2.18033      5.02106     16.81392        -0.000975     -0.002312      0.000260
      1.67906      4.91908     12.48547        -0.000866     -0.001045     -0.001755
     -1.82179      0.97466     17.46454        -0.000577      0.001334     -0.000351
     -0.88968      1.46888     13.14246        -0.000176      0.001868     -0.002357
      2.57251      5.30387      7.82170         0.000085      0.000158      0.001801
     -0.73984      5.19997      3.62133         0.000442      0.000039      0.003757
      3.23301      1.31785      9.07070        -0.003148      0.000488      0.001935
      4.10429      1.72218      4.22123         0.001528     -0.001001      0.000444
      1.69161      0.64005     17.30909         0.006992      0.003863     -0.005753
      1.36790      5.35339     16.91081        -0.006464     -0.004997      0.004668
     -0.44123      0.95098      8.63621         0.004448      0.002026     -0.004779
     -0.82820      5.64636      8.27507        -0.004515     -0.000405      0.003940
 -----------------------------------------------------------------------------------
    total drift:                               -0.009442      0.000417     -0.023479
